# A search under pressure: K6CaPbSe4O12F2

DFT here is VASP in r²SCAN+rVV10.

S14 at 5 GPa, as DFT relaxed it:
P1; a 5.352, b 9.106, c 9.333, α 116.9, β 93.2, γ 102.1
K 0.525 0.964 0.427
K 0.017 0.002 0.691
K 0.018 0.992 0.193
K 0.339 0.659 0.025
K 0.325 0.670 0.529
K 0.687 0.316 0.831
Ca 0.512 0.992 0.935
Pb 0.669 0.324 0.352
Se 0.840 0.635 0.249
Se 0.172 0.332 0.107
Se 0.191 0.358 0.614
Se 0.847 0.649 0.766
O 0.920 0.204 0.494
O 0.192 0.342 0.787
O 0.844 0.638 0.068
O 0.593 0.731 0.823
O 0.824 0.619 0.570
O 0.031 0.831 0.382
O 0.427 0.253 0.041
O 0.198 0.344 0.296
O 0.537 0.650 0.283
O 0.920 0.156 0.004
O 0.104 0.822 0.862
O 0.437 0.267 0.539
F 0.511 0.991 0.700
F 0.514 0.997 0.175
K has 6 to 8 O/F at 2.46–3.05 Å; Ca has 6 O/F at 2.19–2.28 Å; Pb has 6 O/F at 2.38–2.84 Å; Se has 3 O at 1.68–1.71 Å.

VASP's OSZICAR for S14 at 5 GPa, and the stress from its OUTCAR, to which the script adds a correction for the finite basis (the Pulay stress):
       N       E                     dE             d eps       ncg     rms          rms(c)
DAV:   1    -0.295432386508E+03   -0.29543E+03   -0.38983E+00  8024   0.145E+01    0.236E+00
DAV:   2    -0.295397365129E+03    0.35021E-01   -0.40158E-01  9776   0.469E+00    0.128E+00
DAV:   3    -0.295394768280E+03    0.25968E-02   -0.54170E-02 10432   0.125E+00    0.928E-01
DAV:   4    -0.295394453741E+03    0.31454E-03   -0.54501E-03  9944   0.598E-01    0.391E-01
DAV:   5    -0.295394108332E+03    0.34541E-03   -0.28285E-03  9944   0.321E-01    0.159E-01
DAV:   6    -0.295394218303E+03   -0.10997E-03   -0.95742E-04 10048   0.173E-01    0.100E-01
DAV:   7    -0.295394171272E+03    0.47031E-04   -0.12872E-04  8840   0.983E-02    0.537E-02
DAV:   8    -0.295394172595E+03   -0.13233E-05   -0.86650E-05  9120   0.494E-02    0.909E-03
DAV:   9    -0.295394171119E+03    0.14759E-05   -0.50296E-06  4800   0.278E-02
   1 F= -.29539417E+03 E0= -.29539417E+03  d E =-.532208E-66
  in kB      49.19603    49.23662    49.24260     0.08893    -0.02853     0.07764
  external pressure =       49.23 kB  Pullay stress =        0.00 kB

S4 at 5 GPa, as DFT relaxed it:
P1; a 6.982, b 7.227, c 8.195, α 75.8, β 79.7, γ 81.8
K 0.486 0.754 0.004
K 0.167 0.420 0.327
K 0.796 0.136 0.677
K 0.946 0.289 0.007
K 0.305 0.610 0.676
K 0.441 0.256 0.978
Ca 0.985 0.784 0.000
Pb 0.636 0.949 0.333
Se 0.296 0.098 0.655
Se 0.128 0.927 0.372
Se 0.821 0.613 0.654
Se 0.654 0.451 0.345
O 0.195 0.017 0.862
O 0.427 0.270 0.663
O 0.482 0.920 0.629
O 0.558 0.296 0.262
O 0.949 0.114 0.361
O 0.802 0.559 0.172
O 0.658 0.503 0.811
O 0.912 0.760 0.749
O 0.006 0.435 0.644
O 0.057 0.799 0.251
O 0.465 0.627 0.353
O 0.317 0.036 0.244
F 0.209 0.540 0.999
F 0.734 0.011 0.006
K has 6 to 8 O/F at 2.45–3.14 Å; Ca has 6 O/F at 2.18–2.33 Å; Pb has 6 O/F at 2.42–2.72 Å; Se has 3 O at 1.66–1.72 Å.

VASP's OSZICAR for S4 at 5 GPa, and the stress from its OUTCAR, to which the script adds a correction for the finite basis (the Pulay stress):
       N       E                     dE             d eps       ncg     rms          rms(c)
DAV:   1    -0.295447174012E+03   -0.29545E+03   -0.38779E+00  9176   0.145E+01    0.238E+00
DAV:   2    -0.295412642437E+03    0.34532E-01   -0.41481E-01 11064   0.478E+00    0.128E+00
DAV:   3    -0.295410355083E+03    0.22874E-02   -0.55756E-02 11648   0.127E+00    0.931E-01
DAV:   4    -0.295410225820E+03    0.12926E-03   -0.55696E-03 11392   0.620E-01    0.403E-01
DAV:   5    -0.295409924265E+03    0.30155E-03   -0.29505E-03 10896   0.325E-01    0.153E-01
DAV:   6    -0.295410033396E+03   -0.10913E-03   -0.10071E-03 11704   0.186E-01    0.101E-01
DAV:   7    -0.295409988335E+03    0.45060E-04   -0.11708E-04  9784   0.952E-02    0.541E-02
DAV:   8    -0.295409989353E+03   -0.10175E-05   -0.93039E-05 10072   0.514E-02    0.882E-03
DAV:   9    -0.295409987986E+03    0.13668E-05   -0.58055E-06  5368   0.300E-02
   1 F= -.29540999E+03 E0= -.29540999E+03  d E =-.728971-119
  in kB      49.41143    49.39040    49.55767     0.11370     0.00722    -0.07668
  external pressure =       49.45 kB  Pullay stress =        0.00 kB

S21 at 5 GPa, as DFT relaxed it:
P1; a 5.321, b 9.100, c 9.370, α 116.7, β 93.5, γ 101.7
K 0.509 0.991 0.932
K 0.993 0.986 0.171
K 0.012 0.990 0.692
K 0.321 0.673 0.536
K 0.330 0.658 0.022
K 0.695 0.320 0.842
Ca 0.507 0.986 0.433
Pb 0.665 0.323 0.343
Se 0.823 0.626 0.750
Se 0.194 0.354 0.121
Se 0.172 0.334 0.606
Se 0.848 0.655 0.262
O 0.917 0.162 0.489
O 0.190 0.331 0.784
O 0.809 0.609 0.557
O 0.576 0.721 0.317
O 0.841 0.643 0.077
O 0.054 0.810 0.857
O 0.481 0.308 0.074
O 0.220 0.355 0.307
O 0.544 0.678 0.796
O 0.969 0.171 0.005
O 0.089 0.835 0.379
O 0.436 0.257 0.536
F 0.488 0.990 0.198
F 0.521 0.997 0.671
K has 6 to 8 O/F at 2.48–3.03 Å; Ca has 6 O/F at 2.18–2.33 Å; Pb has 6 O/F at 2.39–2.86 Å; Se has 3 O at 1.67–1.74 Å.

VASP's OSZICAR for S21 at 5 GPa, and the stress from its OUTCAR, to which the script adds a correction for the finite basis (the Pulay stress):
       N       E                     dE             d eps       ncg     rms          rms(c)
DAV:   1    -0.295354145677E+03   -0.29535E+03   -0.38916E+00  7936   0.146E+01    0.234E+00
DAV:   2    -0.295323330345E+03    0.30815E-01   -0.40913E-01  9824   0.465E+00    0.129E+00
DAV:   3    -0.295320863971E+03    0.24664E-02   -0.50521E-02 10432   0.120E+00    0.935E-01
DAV:   4    -0.295320474869E+03    0.38910E-03   -0.54131E-03  9976   0.592E-01    0.389E-01
DAV:   5    -0.295320143111E+03    0.33176E-03   -0.27349E-03 10120   0.334E-01    0.161E-01
DAV:   6    -0.295320265704E+03   -0.12259E-03   -0.10337E-03 10088   0.175E-01    0.100E-01
DAV:   7    -0.295320211994E+03    0.53711E-04   -0.15049E-04  8792   0.108E-01    0.550E-02
DAV:   8    -0.295320213691E+03   -0.16976E-05   -0.69838E-05  8112   0.439E-02
   1 F= -.29532021E+03 E0= -.29532021E+03  d E =-.129242E-13
  in kB      49.14073    49.07821    49.12427     0.11476    -0.01269     0.08115
  external pressure =       49.11 kB  Pullay stress =        0.00 kB

PbSeO3 at 5 GPa, as DFT relaxed it:
P21/c; a 8.850, b 7.763, c 8.562, α 90.0, β 101.9, γ 90.0
Pb 4e 0.394 0.168 0.269
Pb 4e 0.991 0.156 0.840
Se 4e 0.670 0.115 0.055
Se 4e 0.198 0.495 0.052
O 4e 0.337 0.658 0.641
O 4e 0.870 0.816 0.370
O 4e 0.389 0.451 0.092
O 4e 0.335 0.104 0.954
O 4e 0.148 0.059 0.353
O 4e 0.139 0.644 0.363
Pb has 6 or 9 O at 2.39–2.92 Å; Se has 3 O at 1.69–1.72 Å.

VASP's OSZICAR for PbSeO3 at 5 GPa, and the stress from its OUTCAR, to which the script adds a correction for the finite basis (the Pulay stress):
       N       E                     dE             d eps       ncg     rms          rms(c)
DAV:   1    -0.742140630778E+03   -0.74214E+03   -0.56279E+00  5352   0.166E+01    0.196E+00
DAV:   2    -0.742127980300E+03    0.12650E-01   -0.81589E-01  6960   0.477E+00    0.110E+00
DAV:   3    -0.742126391337E+03    0.15890E-02   -0.18462E-01  7368   0.184E+00    0.794E-01
DAV:   4    -0.742119846239E+03    0.65451E-02   -0.24406E-02  7304   0.882E-01    0.433E-01
DAV:   5    -0.742119742388E+03    0.10385E-03   -0.72047E-03  7352   0.422E-01    0.457E-02
DAV:   6    -0.742119762565E+03   -0.20177E-04   -0.42316E-04  6576   0.106E-01    0.222E-02
DAV:   7    -0.742119771068E+03   -0.85025E-05   -0.23956E-05  3576   0.309E-02
   1 F= -.74211977E+03 E0= -.74211977E+03  d E =-.152656E-24
  in kB      48.35700    48.44494    48.30249     0.00000     0.00000    -0.01890
  external pressure =       48.37 kB  Pullay stress =        0.00 kB

K2SeO3 at 5 GPa, as DFT relaxed it:
P21; a 6.612, b 5.998, c 9.639, α 90.0, β 97.3, γ 90.0
K 2a 0.123 0.758 0.948
K 2a 0.796 0.764 0.609
K 2a 0.445 0.254 0.722
K 2a 0.937 0.253 0.703
Se 2a 0.636 0.742 0.929
Se 2a 0.318 0.771 0.631
O 2a 0.174 0.587 0.707
O 2a 0.386 0.626 0.494
O 2a 0.787 0.700 0.082
O 2a 0.742 0.967 0.859
O 2a 0.142 0.960 0.562
O 2a 0.715 0.530 0.832
K has 6 or 7 O at 2.53–3.10 Å; Se has 3 O at 1.68–1.70 Å.

VASP's OSZICAR for K2SeO3 at 5 GPa, and the stress from its OUTCAR, to which the script adds a correction for the finite basis (the Pulay stress):
       N       E                     dE             d eps       ncg     rms          rms(c)
DAV:   1    -0.229724623932E+03   -0.22972E+03   -0.33592E+00  6062   0.136E+01    0.214E+00
DAV:   2    -0.229735875582E+03   -0.11252E-01   -0.34487E-01  8240   0.349E+00    0.112E+00
DAV:   3    -0.229734023384E+03    0.18522E-02   -0.21414E-02  8452   0.923E-01    0.694E-01
DAV:   4    -0.229732793796E+03    0.12296E-02   -0.54900E-03  8352   0.560E-01    0.251E-01
DAV:   5    -0.229732797199E+03   -0.34037E-05   -0.21533E-03  8208   0.284E-01    0.197E-01
DAV:   6    -0.229732749790E+03    0.47409E-04   -0.52063E-04  7592   0.158E-01    0.752E-02
DAV:   7    -0.229732716217E+03    0.33573E-04   -0.68112E-05  6888   0.824E-02    0.303E-02
DAV:   8    -0.229732710203E+03    0.60143E-05   -0.43092E-05  6336   0.392E-02
   1 F= -.22973271E+03 E0= -.22973271E+03  d E =-.942770E-24
  in kB      48.94482    48.89563    49.12668     0.00000     0.00000     0.13280
  external pressure =       48.99 kB  Pullay stress =        0.00 kB

CaF2 at 5 GPa, as DFT relaxed it:
Fm-3m; a 5.327, b 5.327, c 5.327, α 90.0, β 90.0, γ 90.0
Ca 4a 0.000 0.000 0.000
F 8c 0.250 0.250 0.750
Ca has 8 F at 2.31 Å.

VASP's OSZICAR for CaF2 at 5 GPa, and the stress from its OUTCAR, to which the script adds a correction for the finite basis (the Pulay stress):
       N       E                     dE             d eps       ncg     rms          rms(c)
DAV:   1    -0.301585424534E+02   -0.30159E+02   -0.61291E-01  2496   0.900E+00    0.773E-01
DAV:   2    -0.301494254947E+02    0.91170E-02   -0.21845E-02  2912   0.161E+00    0.510E-01
DAV:   3    -0.301482460671E+02    0.11794E-02   -0.21470E-03  2880   0.440E-01    0.175E-01
DAV:   4    -0.301481744793E+02    0.71588E-04   -0.35538E-04  3104   0.224E-01    0.594E-02
DAV:   5    -0.301481831648E+02   -0.86855E-05   -0.22713E-05  2976   0.456E-02    0.181E-02
DAV:   6    -0.301481871449E+02   -0.39801E-05   -0.73085E-06  2800   0.296E-02    0.565E-03
DAV:   7    -0.301481873220E+02   -0.17711E-06   -0.15625E-07  1952   0.311E-03
   1 F= -.30148187E+02 E0= -.30148187E+02  d E =-.699072E-19
  in kB      46.82114    46.82114    46.82114    -0.00000    -0.00000     0.00000
  external pressure =       46.82 kB  Pullay stress =        0.00 kB
